# A shear to the peak of the stress for S1: LiSn2Pd2Cl9

Its self-consistent runs, the preliminary ones and those for corrections included. Energies and band edges depend on the cutoff and k-points, and different programs and functionals share no zero. A gap that is reported also takes in k-points off these meshes
| Program | Functional | Cutoff (eV) | Cell | Å³/atom | k-points | Energy (eV) | Band edges on its mesh (eV) | Pressure (GPa) | Largest force (eV/Å) |
| --- | --- | --- | --- | --- | --- | --- | --- | --- | --- |
| Our DFT code | r2scan+rvv10 | 500 | Li1Pd2Sn2Cl9 | 26.284 | 18 | −36007.27089 | 3.4637 4.8568 | −0.000 | 0.0035 |
| Our DFT code | r2scan+rvv10 | 500 | Li1Pd2Sn2Cl9 | 26.284 | 62 | −36007.27090 | 3.4636 4.8568 | −0.000 | 0.0035 |
| Our DFT code | r2scan+rvv10 | 500 | Li1Pd2Sn2Cl9 | 26.284 | 26 | −36007.26983 | 3.4606 4.8712 | 0.021 | 0.0011 |
| Our DFT code | r2scan+rvv10 | 500 | Li1Pd2Sn2Cl9 | 26.547 | 26 | −36007.26776 | 3.3598 4.7606 | −0.113 | 0.0014 |
| Our DFT code | r2scan+rvv10 | 500 | Li1Pd2Sn2Cl9 | 26.547 | 26 | −36007.26738 | 3.3166 4.7648 | −0.098 | 0.0006 |
| Our DFT code | r2scan+rvv10 | 500 | Li1Pd2Sn2Cl9 | 26.547 | 26 | −36007.26828 | 3.3565 4.7656 | −0.079 | 0.0017 |
| Our DFT code | r2scan+rvv10 | 500 | Li1Pd2Sn2Cl9 | 26.284 | 26 | −36007.26912 | 3.4565 4.8662 | 0.019 | 0.0006 |
| Our DFT code | r2scan+rvv10 | 500 | Li1Pd2Sn2Cl9 | 26.284 | 26 | −36007.26984 | 3.4615 4.8680 | 0.019 | 0.0008 |
| Our DFT code | r2scan+rvv10 | 500 | Li1Pd2Sn2Cl9 | 26.325 | 26 | −36007.27003 | 3.4480 4.8512 | −0.002 | 0.0013 |
| Our DFT code | r2scan+rvv10 | 500 | Li1Pd2Sn2Cl9 | 26.449 | 26 | −36007.25715 | 3.4005 4.7891 | 0.013 | 0.0011 |
| Our DFT code | r2scan+rvv10 | 500 | Li1Pd2Sn2Cl9 | 26.484 | 26 | −36007.25717 | 3.3849 4.7779 | −0.001 | 0.0010 |
| Our DFT code | r2scan+rvv10 | 500 | Li1Pd2Sn2Cl9 | 26.695 | 26 | −36007.21721 | 3.3035 4.6795 | 0.035 | 0.0005 |
| Our DFT code | r2scan+rvv10 | 500 | Li1Pd2Sn2Cl9 | 26.782 | 26 | −36007.21754 | 3.2716 4.6503 | 0.000 | 0.0014 |
| Our DFT code | r2scan+rvv10 | 500 | Li1Pd2Sn2Cl9 | 26.785 | 26 | −36007.21751 | 3.2695 4.6493 | 0.000 | 0.0020 |
| Our DFT code | r2scan+rvv10 | 500 | Li1Pd2Sn2Cl9 | 27.088 | 26 | −36007.15873 | 3.1615 4.5260 | 0.029 | 0.0016 |
| Our DFT code | r2scan+rvv10 | 500 | Li1Pd2Sn2Cl9 | 27.170 | 26 | −36007.15901 | 3.1284 4.5043 | 0.005 | 0.0022 |
| Our DFT code | r2scan+rvv10 | 500 | Li1Pd2Sn2Cl9 | 27.182 | 26 | −36007.15908 | 3.1254 4.5003 | −0.001 | 0.0016 |
| Our DFT code | r2scan+rvv10 | 500 | Li1Pd2Sn2Cl9 | 27.580 | 26 | −36007.09647 | 2.9923 4.3573 | −0.013 | 0.0016 |
| Our DFT code | r2scan+rvv10 | 500 | Li1Pd2Sn2Cl9 | 27.578 | 26 | −36007.09646 | 2.9870 4.3705 | −0.004 | 0.0012 |
| Our DFT code | r2scan+rvv10 | 500 | Li1Pd2Sn2Cl9 | 27.571 | 26 | −36007.09635 | 2.9881 4.3740 | −0.003 | 0.0010 |
| Our DFT code | r2scan+rvv10 | 500 | Li1Pd2Sn2Cl9 | 27.558 | 26 | −36007.09626 | 2.9913 4.3788 | 0.000 | 0.0012 |
| Our DFT code | r2scan+rvv10 | 500 | Li1Pd2Sn2Cl9 | 26.983 | 26 | −36007.18982 | 3.1962 4.5738 | −0.001 | 0.0015 |
| Our DFT code | r2scan+rvv10 | 500 | Li1Pd2Sn2Cl9 | 27.370 | 26 | −36007.12683 | 3.0567 4.4396 | 0.007 | 0.0010 |
| Our DFT code | r2scan+rvv10 | 500 | Li1Pd2Sn2Cl9 | 27.384 | 26 | −36007.12698 | 3.0528 4.4330 | 0.002 | 0.0016 |
| Our DFT code | r2scan+rvv10 | 500 | Li1Pd2Sn2Cl9 | 27.082 | 26 | −36007.17471 | 3.1604 4.5367 | −0.001 | 0.0009 |
